# Charges and bonding: BaEuZnBr6, polymorph S326

The nominal charges in BaEuZnBr6 are Ba +2, Eu +2, Zn +2 and Br -1.

Charges and bonding of BaEuZnBr6 in polymorph S326
Structure: S326 (Pc), 18 atoms
Spins: collinear, with opposed sublattices, the lowest order found in this cell; U − J: Eu 5.3 eV, as calculated in VASP for this composition, chosen within the range tried to match HSE06's gap
Method: Bader basins of the density in r²SCAN+U with rVV10, by critic2

Bader charges (e) and basin volumes (Å³), as each element's mean (± is the change with lighter settings and to HSE06, and at least 0.01)
Ba: +1.57 ± 0.01, nominal charge +2, volume 26.4
Eu: +1.54 ± 0.01, nominal charge +2, volume 20.9
Zn: +1.06 ± 0.02, nominal charge +2, volume 11.8
Br: -0.70 ± 0.01, nominal charge -1, volume 35.2, sites from -0.74 to -0.66
Nominal charges are assumed with the formula, for every polymorph alike, and need not be this structure's oxidation states

Hirshfeld charges (e), as each element's mean
Ba +0.22, Eu +0.26, Zn +0.36, Br -0.14

Least density on the line between neighbours (e/Å³), as a mean, with their mean distance and the ELF there
Zn–Br: 0.29 at 2.65 Å, ELF 0.21
Eu–Br: 0.14 at 3.16 Å, ELF 0.08
Ba–Br: 0.12 at 3.35 Å, ELF 0.08
Eu–Zn: 0.05 at 3.88 Å, ELF 0.03
Ba–Zn: 0.04 at 4.11 Å, ELF 0.02

Range of the smooth density's electrostatic energy at the nuclei, among each element's sites (eV; not core levels: no exchange, correlation or one-centre terms)
Ba 0.00, Eu 0.00, Zn 0.00, Br 0.43

Moments of 0.1 μB or more, in spheres (radii Eu 1.39 Å; the spin outside is missed, so projected moments can be larger)
Eu +6.96, -6.96

Wall time and hardware
r²SCAN+rVV10+U, self-consistent (for the charges), in VASP at 600 eV, 18 atoms of S326 (Pc), 19 k-points, 105 bands: 280 s on 60 CPU cores (AMD EPYC)
r²SCAN+rVV10+U, ELF of converged orbitals (for the charges), in VASP at 600 eV, 18 atoms of S326 (Pc), 19 k-points, 120 bands: 7 s on 60 CPU cores (AMD EPYC)
r²SCAN+U, self-consistent (for the charges' error bars), in VASP at 500 eV, 18 atoms of S326 (Pc), 2 k-points, 105 bands: 56 s on 60 CPU cores (Intel(R) Xeon(R) Processor)
HSE06, self-consistent from converged r²SCAN+U orbitals (for the charges' error bars), in VASP at 500 eV, 18 atoms of S326 (Pc), 2 k-points, 120 bands: 84 s on 60 CPU cores (Intel(R) Xeon(R) Processor)
Bader basins in critic2, 18 atoms of S326 (Pc), grid 120×144×180: 3.5 s with 16 CPU threads (AMD EPYC)
Hirshfeld charges in critic2, 18 atoms of S326 (Pc), grid 120×144×180: 9.2 s with 16 CPU threads (AMD EPYC)
